# A search for the first reaction for F1-1: BaReMo5

Its self-consistent runs, the preliminary ones and those for corrections included. Energies and band edges depend on the cutoff and k-points, and different programs and functionals share no zero
| Program | Functional | Cutoff (eV) | Cell | Å³/atom | k-points | Energy (eV) | Pressure (GPa) | Largest force (eV/Å) |
| --- | --- | --- | --- | --- | --- | --- | --- | --- |
| VASP | r2scan+rvv10 (spin) | 500 | Re24Mo5 | 15.180 | 4 | −1426.47902 |  | 0.2404 |
| VASP | r2scan+rvv10 | 600 | Re24Mo5 | 15.059 | 4 | −1426.83970 | 0.002 | 0.0057 |
| VASP | r2scan+rvv10 (spin) | 500 | Re24Mo5 | 15.059 | 8 | −1426.44969 |  | 0.0378 |
| VASP | r2scan+rvv10 | 500 | Re24Mo5 | 15.059 | 8 | −1426.44972 |  | 0.0390 |
| VASP | r2scan+rvv10 | 600 | Re24Mo5 | 15.059 | 10 | −1426.73277 | −0.006 | 0.0755 |
| VASP | r2scan+rvv10 (spin) | 500 | Mg4O8 | 9.434 | 8 | −85.56784 |  | 0.1088 |
| VASP | r2scan+rvv10 | 600 | Mg4O8 | 9.289 | 6 | −85.58660 | 0.085 | 0.0065 |
| VASP | r2scan+rvv10 | 600 | Mg4O8 | 9.289 | 22 | −85.58614 | 0.089 | 0.0067 |
| VASP | r2scan+rvv10 (spin) | 500 | Mg1O1 | 9.263 | 16 | −15.89598 |  | 0.0000 |
| VASP | r2scan+rvv10 | 600 | Mg1O1 | 9.173 | 16 | −15.89379 | 0.041 | 0.0000 |
| VASP | r2scan+rvv10 | 600 | Mg1O1 | 9.173 | 47 | −15.89402 | 0.042 | 0.0000 |
| VASP | r2scan+rvv10 (spin) | 500 | Mg12O12 | 9.341 | 7 | −189.66485 |  | 0.0317 |
| VASP | r2scan+rvv10 | 600 | Mg12O12 | 9.227 | 6 | −189.64492 | 0.024 | 0.0032 |
| VASP | r2scan+rvv10 | 600 | Mg12O12 | 9.227 | 14 | −189.64770 | 0.016 | 0.0028 |
| VASP | r2scan+rvv10 (spin) | 500 | Mg8O8 | 9.372 | 8 | −126.07959 |  | 0.0653 |
| VASP | r2scan+rvv10 | 600 | Mg8O8 | 9.251 | 8 | −126.07333 | 0.035 | 0.0068 |
| VASP | r2scan+rvv10 | 600 | Mg8O8 | 9.251 | 21 | −126.07379 | 0.041 | 0.0067 |
| VASP | r2scan+rvv10 (spin) | 500 | Ba5Mg1 | 57.258 | 6 | −140.90155 |  | 0.1268 |
| VASP | r2scan+rvv10 (spin) | 600 | Ba5Mg1 | 57.757 | 9 | −140.92328 | −0.003 | 0.0107 |
| VASP | r2scan+rvv10 | 500 | Ba5Mg1 | 57.757 | 15 | −140.70813 |  | 0.0600 |
| VASP | r2scan+rvv10 (spin) | 500 | Ba5Mg1 | 57.757 | 15 | −140.90486 |  | 0.0349 |
| VASP | r2scan+rvv10 (spin) | 500 | Ba10Mg2 | 57.757 | 10 | −281.46909 |  | 0.0592 |
| VASP | r2scan+rvv10 (spin) | 500 | Ba5Mg1 | 57.757 | 20 | −140.90050 |  | 0.0166 |
| VASP | r2scan+rvv10 (spin) | 500 | Ba10Mg2 | 57.757 | 12 | −281.77826 |  | 0.0483 |
| VASP | r2scan+rvv10 (spin) | 500 | Ba5Mg1 | 57.757 | 18 | −140.90698 |  | 0.0247 |
| VASP | r2scan+rvv10 (spin) | 500 | Ba10Mg2 | 57.757 | 15 | −281.41655 |  | 0.0587 |
| VASP | r2scan+rvv10 (spin) | 600 | Ba5Mg1 | 57.757 | 30 | −140.91798 | 0.025 | 0.0319 |
| VASP | r2scan+rvv10 (spin) | 500 | Ba1Mg2O3 | 13.161 | 17 | −70.28287 |  | 0.0891 |
| VASP | r2scan+rvv10 | 600 | Ba1Mg2O3 | 13.068 | 15 | −70.28523 | −0.018 | 0.0043 |
| VASP | r2scan+rvv10 | 600 | Ba1Mg2O3 | 13.068 | 48 | −70.28570 | −0.022 | 0.0043 |
